# Phonons of GaCu4 in DFT: Na8Li7Ga7Cu8Br30

Calculated with VASP (r²SCAN+rVV10) and phonopy.

## The displacements

| Run | Atom | Displacement (Å) | Energy above the undisplaced cell (meV) | Restoring force over displacement (eV/Å²) | Electronic steps |
| --- | --- | --- | --- | --- | --- |
| 1 | Cu 1 | 0.0094 −0.0177 0.0000 | 1.41 | 6.619 | 13 |
| 2 | Cu 1 | −0.0181 −0.0085 0.0000 | 1.35 | 6.511 | 5 |
| 3 | Cu 1 | 0.0000 0.0000 −0.0200 | 1.23 | 6.677 | 15 |
| 4 | Cu 21 | 0.0094 −0.0177 0.0000 | 1.45 | 6.700 | 15 |
| 5 | Cu 21 | −0.0181 −0.0085 0.0000 | 1.17 | 6.868 | 13 |
| 6 | Cu 21 | 0.0000 0.0000 −0.0200 | 1.32 | 7.116 | 15 |
| 7 | Cu 41 | 0.0094 −0.0177 0.0000 | 1.46 | 6.763 | 5 |
| 8 | Cu 41 | −0.0181 −0.0085 0.0000 | 1.32 | 6.720 | 15 |
| 9 | Cu 41 | 0.0000 0.0000 −0.0200 | 1.09 | 6.253 | 14 |
| 10 | Cu 61 | 0.0094 −0.0177 0.0000 | 1.45 | 6.951 | 15 |
| 11 | Cu 61 | −0.0181 −0.0085 0.0000 | 1.28 | 6.821 | 15 |
| 12 | Cu 61 | 0.0000 0.0000 −0.0200 | 1.45 | 6.863 | 15 |
| 13 | Ga 81 | 0.0094 −0.0177 0.0000 | 1.59 | 7.608 | 14 |
| 14 | Ga 81 | −0.0181 −0.0085 0.0000 | 1.73 | 7.597 | 15 |
| 15 | Ga 81 | 0.0000 0.0000 −0.0200 | 1.45 | 7.488 | 5 |
| 16 | Cu 1 | −0.0094 0.0177 0.0000 | 1.42 | 6.630 | 15 |
| 17 | Cu 1 | 0.0181 0.0085 0.0000 | 1.46 | 6.649 | 15 |
| 18 | Cu 1 | 0.0000 0.0000 0.0200 | 1.62 | 6.686 | 14 |
| 19 | Cu 21 | −0.0094 0.0177 0.0000 | 1.40 | 6.709 | 14 |
| 20 | Cu 21 | 0.0181 0.0085 0.0000 | 1.75 | 6.878 | 15 |
| 21 | Cu 21 | 0.0000 0.0000 0.0200 | 1.68 | 7.091 | 15 |
| 22 | Cu 41 | −0.0094 0.0177 0.0000 | 1.43 | 6.773 | 15 |
| 23 | Cu 41 | 0.0181 0.0085 0.0000 | 1.58 | 6.855 | 15 |
| 24 | Cu 41 | 0.0000 0.0000 0.0200 | 1.59 | 6.300 | 14 |
| 25 | Cu 61 | −0.0094 0.0177 0.0000 | 1.51 | 6.967 | 15 |
| 26 | Cu 61 | 0.0181 0.0085 0.0000 | 1.65 | 6.864 | 15 |
| 27 | Cu 61 | 0.0000 0.0000 0.0200 | 1.45 | 6.876 | 5 |
| 28 | Ga 81 | −0.0094 0.0177 0.0000 | 1.73 | 7.837 | 15 |
| 29 | Ga 81 | 0.0181 0.0085 0.0000 | 1.55 | 7.850 | 15 |
| 30 | Ga 81 | 0.0000 0.0000 0.0200 | 1.75 | 7.518 | 15 |

## The run that the report quotes

```
DAV:   9    -0.107424861292E+04    0.78539E-04   -0.17929E-03 14256   0.293E-01    0.264E-01
DAV:  10    -0.107424860320E+04    0.97225E-05   -0.11816E-03 14288   0.242E-01    0.135E-01
DAV:  11    -0.107424866750E+04   -0.64298E-04   -0.64620E-04 22016   0.901E-02    0.892E-02
DAV:  12    -0.107424866844E+04   -0.94392E-06   -0.66996E-05 14056   0.429E-02    0.748E-02
DAV:  13    -0.107424868617E+04   -0.17732E-04   -0.66423E-05 15024   0.460E-02    0.533E-02
DAV:  14    -0.107424868157E+04    0.46066E-05   -0.44944E-05 13760   0.500E-02    0.384E-02
DAV:  15    -0.107424868114E+04    0.42736E-06   -0.10035E-05  9384   0.135E-02
   1 F= -.10742487E+04 E0= -.10741735E+04  d E =-.150434E+00
```

```
  FREE ENERGIE OF THE ION-ELECTRON SYSTEM (eV)
  ---------------------------------------------------
  free  energy   TOTEN  =     -1074.24868114 eV

  energy  without entropy=    -1074.09824713  energy(sigma->0) =    -1074.17346414
 POSITION                                       TOTAL-FORCE (eV/Angst)
 -----------------------------------------------------------------------------------
     -0.73101     -1.04479     -6.40270         0.000914     -0.000975     -0.009953
     -0.73101     -5.22394     -6.40270         0.000841     -0.000635     -0.008496
     -0.73101     -9.40309     -6.40270         0.001486     -0.000911     -0.008770
     -5.15496     -5.22394     -6.40270         0.000939     -0.001147     -0.008561
     -5.15496     -9.40309     -6.40270         0.000945     -0.001223     -0.008748
      1.48097     -9.40309     -0.00146        -0.018284     -0.000641      0.017978
     -2.94298     -5.22394     -0.00146         0.001244     -0.000452      0.009055
     -2.94298     -9.40309     -0.00146         0.001084     -0.001356      0.009175
     -7.36693     -5.22394     -0.00146         0.018258     -0.000837      0.015938
      1.48097     -5.22394     -0.00146         0.001299     -0.000953      0.008958
     -3.69294     -3.13436     -6.40562        -0.000661      0.001308      0.009972
     -3.69294     -7.31352     -6.40562        -0.000690      0.000895      0.009779
     -3.69294    -11.49267     -6.40562        -0.000909      0.000813      0.009477
      0.73101     -3.13436     -6.40562        -0.001199      0.001001      0.009548
      0.73101     -7.31352     -6.40562        -0.000865      0.001215      0.009641
     -1.48097     -3.13436    -12.80686        -0.007805     -0.015866     -0.002172
     -1.48097     -7.31352    -12.80686        -0.001169      0.000797     -0.009545
     -5.90491     -3.13436    -12.80686        -0.000826      0.000751     -0.009690
     -5.90491     -7.31352    -12.80686        -0.000715      0.001073     -0.009504
      2.94298     -7.31352    -12.80686        -0.007560      0.018146     -0.002188
     -0.76066     -1.04479     -3.84797        -0.010267     -0.005035      0.034670
     -0.76066     -5.22394     -3.84797        -0.010980     -0.004584     -0.006916
     -0.76066     -9.40309     -3.84797        -0.011772     -0.005140     -0.007271
     -5.18461     -5.22394     -3.84797        -0.011048     -0.004850     -0.007005
     -5.18461     -9.40309     -3.84797        -0.011486     -0.004679     -0.006838
      1.45131     -9.40309     -2.55620         0.007217     -0.005365      0.013243
     -2.97264     -5.22394     -2.55620        -0.011428     -0.005150      0.006397
     -2.97264     -9.40309     -2.55620        -0.011025     -0.005181      0.006532
     -7.39658     -5.22394     -2.55620        -0.032537     -0.004759      0.014548
      1.45131     -5.22394     -2.55620        -0.011449     -0.004315      0.006360
     -3.66329     -3.13436     -8.96036         0.011049      0.005060      0.007562
     -3.66329     -7.31352     -8.96036         0.011307      0.005182      0.007279
     -3.66329    -11.49267     -8.96036         0.010869      0.004869      0.006804
      0.76066     -3.13436     -8.96036         0.011086      0.005053      0.006762
      0.76066     -7.31352     -8.96036         0.011030      0.004817      0.007200
     -1.45131     -3.13436    -10.25213         0.011008      0.004265     -0.004986
     -1.45131     -7.31352    -10.25213         0.010917      0.005266     -0.006674
     -5.87526     -3.13436    -10.25213         0.011154      0.004837     -0.006558
     -5.87526     -7.31352    -10.25213         0.011111      0.004748     -0.006780
      2.97264     -7.31352    -10.25213         0.011169      0.005845     -0.004819
     -0.73107     -1.04479    -11.51529        -0.010023     -0.002014      0.024406
     -0.73107     -5.22394    -11.51529        -0.010209     -0.001292     -0.009613
     -0.73107     -9.40309    -11.51529        -0.008955     -0.001832     -0.009601
     -5.15502     -5.22394    -11.51529        -0.010206     -0.001616     -0.009328
     -5.15502     -9.40309    -11.51529        -0.009811     -0.002466     -0.009534
      1.48090     -9.40309     -7.69720        -0.010148     -0.001692      0.010755
     -2.94304     -5.22394     -7.69720        -0.010162     -0.001596      0.009950
     -2.94304     -9.40309     -7.69720        -0.010205     -0.001929      0.009811
     -7.36699     -5.22394     -7.69720        -0.010457     -0.002062      0.010710
      1.48090     -5.22394     -7.69720        -0.010524     -0.001908      0.009261
     -3.69288     -3.13436     -1.29304         0.009904      0.001843      0.007794
     -3.69288     -7.31352     -1.29304         0.009893      0.001625      0.009057
     -3.69288    -11.49267     -1.29304         0.009974      0.001835      0.004916
      0.73107     -3.13436     -1.29304         0.009853      0.001955      0.004816
      0.73107     -7.31352     -1.29304         0.009863      0.001705      0.008405
     -1.48090     -3.13436     -5.11112         0.010514      0.002381     -0.007525
     -1.48090     -7.31352     -5.11112         0.010432      0.001647     -0.009328
     -5.90485     -3.13436     -5.11112         0.010629      0.001980     -0.009578
     -5.90485     -7.31352     -5.11112         0.010288      0.001897     -0.009347
      2.94304     -7.31352     -5.11112         0.010307      0.001149     -0.007495
     -0.71559     -1.04479     -8.96762        -0.005384     -0.004555     -0.004574
     -0.71559     -5.22394     -8.96762        -0.005006     -0.004576     -0.003641
     -0.71559     -9.40309     -8.96762        -0.005441     -0.004312     -0.003743
     -5.13954     -5.22394     -8.96762        -0.004997     -0.004277     -0.003578
     -5.13954     -9.40309     -8.96762        -0.005136     -0.004099     -0.003988
      1.49638     -9.40309    -10.24487        -0.005970     -0.004255      0.006931
     -2.92757     -5.22394    -10.24487        -0.005147     -0.004019      0.004795
     -2.92757     -9.40309    -10.24487        -0.004746     -0.004066      0.004737
     -7.35151     -5.22394    -10.24487        -0.005071     -0.004510      0.005935
      1.49638     -5.22394    -10.24487        -0.004938     -0.005053      0.005149
     -3.70836     -3.13436     -3.84070         0.006330      0.004681      0.004681
     -3.70836     -7.31352     -3.84070         0.005328      0.004307      0.004000
     -3.70836    -11.49267     -3.84070         0.004748      0.003287      0.004793
      0.71559     -3.13436     -3.84070         0.004468      0.005768      0.004528
      0.71559     -7.31352     -3.84070         0.006102      0.003853      0.004502
     -1.49638     -3.13436     -2.56346         0.012477      0.022270      0.002435
     -1.49638     -7.31352     -2.56346         0.005527      0.004448     -0.004564
     -5.92033     -3.13436     -2.56346         0.004733      0.004101     -0.004682
     -5.92033     -7.31352     -2.56346         0.004614      0.004463     -0.004793
      2.92757     -7.31352     -2.56346         0.012318     -0.013266      0.002665
     -0.75807     -1.04479     -1.28653         0.006854     -0.001365     -0.155559
     -0.75807     -5.22394     -1.30653         0.007550     -0.003290     -0.005120
     -0.75807     -9.40309     -1.30653         0.007375     -0.006122     -0.005022
     -5.18201     -5.22394     -1.30653         0.005126     -0.002488     -0.005336
     -5.18201     -9.40309     -1.30653         0.003555      0.001981     -0.005399
      1.45391     -9.40309     -5.09764         0.007935     -0.003101      0.007841
     -2.97004     -5.22394     -5.09764         0.007065     -0.005984      0.005160
     -2.97004     -9.40309     -5.09764         0.004673     -0.002429      0.005354
     -7.39399     -5.22394     -5.09764         0.002323      0.001708      0.008392
      1.45391     -5.22394     -5.09764         0.005144      0.001697      0.004576
     -3.66588     -3.13436    -11.50180        -0.009060      0.005385      0.005539
     -3.66588     -7.31352    -11.50180        -0.007609      0.003212      0.005019
     -3.66588    -11.49267    -11.50180        -0.003295      0.001509      0.007160
      0.75807     -3.13436    -11.50180        -0.001310     -0.004653      0.007189
      0.75807     -7.31352    -11.50180        -0.006624      0.003525      0.006202
     -1.45391     -3.13436     -7.71069        -0.004802      0.002422     -0.005556
     -1.45391     -7.31352     -7.71069        -0.007333      0.006078     -0.005468
     -5.87786     -3.13436     -7.71069        -0.007027      0.003435     -0.005870
     -5.87786     -7.31352     -7.71069        -0.005196     -0.001401     -0.005547
      2.97004     -7.31352     -7.71069        -0.003361     -0.001800     -0.005078
 -----------------------------------------------------------------------------------
    total drift:                               -0.000686     -0.002345      0.000090
```

## Frequencies at the wave vectors that the supercell holds, in THz

(−0.400, 0.200, 0.000): 2.29 2.64 2.94 2.96 2.99 3.25 3.29 3.44 3.53 3.56 3.58 3.65 3.70 3.70 3.85 3.93 3.99 4.01 4.06 4.06 4.11 4.14 4.17 4.17 4.24 4.25 4.40 4.46 4.51 4.72 4.77 4.79 4.84 4.96 5.01 5.08 5.19 5.24 5.26 5.38 5.45 5.49 5.55 6.25 6.30 6.31 6.64 6.66 6.77 6.80 6.83 6.84 6.87 6.94 6.96 7.01 7.06 7.08 7.12 7.21

(−0.200, −0.400, 0.000): 2.37 2.60 2.86 2.88 3.00 3.02 3.09 3.21 3.35 3.40 3.44 3.46 3.55 3.57 3.66 3.71 3.77 3.81 3.96 4.03 4.12 4.12 4.20 4.46 4.52 4.62 4.69 4.76 4.86 4.86 4.90 4.99 5.14 5.21 5.34 5.39 5.43 5.45 5.50 5.52 5.55 5.57 5.58 5.92 6.27 6.28 6.52 6.57 6.62 6.64 6.70 6.75 6.78 6.79 6.82 6.94 7.12 7.13 7.23 7.24
